# Excerpts of the magnetic runs: MnAg2B12O21 (part 1 of 3)

The nominal charges in MnAg2B12O21 are Mn +2, Ag +2, B +3 and O -2.

Starting structure, polymorph F1 (state F1-1), as r²SCAN+rVV10 relaxed it
atoms  volume (Å³ an atom)
36     10.281

Our DFT code, linear response in r²SCAN+U, polymorph F1, in a first state, with U in = Ag 4.0 eV, Mn 4.0 eV, cell repeated 1×1×1
Crystal: 36 atoms, lattice volume = 370.112 Å³
Mn (atom 33 and its equivalents): n₀ = 4.9208, χ₀ = -0.1717 eV⁻¹, χ = -0.0901 eV⁻¹, U = 5.270 eV
Ag (atom 34 and its equivalents): n₀ = 9.9676, χ₀ = -0.0064 eV⁻¹, χ = -0.0061 eV⁻¹, U = 8.707 eV
Ag (atom 35 and its equivalents): n₀ = 9.4533, χ₀ = -0.1136 eV⁻¹, χ = -0.0824 eV⁻¹, U = 3.334 eV

Mean energy of the shell's filled levels (eV), polymorph F1, and the U at which r²SCAN+U meets HSE06: U in + (HSE06 − at U in) / (at U in + 1 − at U in)
element  measured from                      HSE06  at U in  at U in + 1  U (eV)
Ag       the mean of the filled O p levels  1.899  0.428    -0.052       0.94

Our DFT code, linear response in r²SCAN+U, polymorph F1, in the lowest state of the search below, with U in = Ag 0.94 eV, Mn 5.27 eV, cell repeated 1×1×1
Crystal: 36 atoms, lattice volume = 370.112 Å³
Mn (atom 33 and its equivalents): n₀ = 4.8998, χ₀ = -0.1611 eV⁻¹, χ = -0.0863 eV⁻¹, U = 5.378 eV
Ag (atom 34 and its equivalents): n₀ = 9.9550, χ₀ = -0.0131 eV⁻¹, χ = -0.0119 eV⁻¹, U = 7.409 eV
Ag (atom 35 and its equivalents): n₀ = 9.4511, χ₀ = -0.1183 eV⁻¹, χ = -0.0846 eV⁻¹, U = 3.366 eV

Mean energy of the shell's filled levels (eV), polymorph F1, and the U at which r²SCAN+U meets HSE06: U in + (HSE06 − at U in) / (at U in + 1 − at U in)
element  measured from                      HSE06  at U in  at U in + 1  U (eV)
Ag       the mean of the filled O p levels  1.899  1.868    1.403        0.87

U by element, polymorph F1. The U used comes from the state before the last search, as the mean over that element's sites, and the last column is how far it moves when recalculated in that search's lowest state
element  U used (eV)  from              change (eV)
Ag       0.94         matched to HSE06  -0.07
Mn       5.27         linear response   0.11

Occupation-matrix control in r²SCAN+U, polymorph F1, Mn with 4 electrons: 9 of 9 starts converged (the shell has 5 high-spin fillings), and the lowest 9 are listed
start                     above lowest (eV an ion)  gap (eV)  moments (μB)
↑ z2 xz yz xy, ↓ none     0.0000                    0.60      O |m| 0.00 to 0.10 Mn +3.45 Ag +0.00,+0.50
↑ xz yz x2-y2 xy, ↓ none  0.0000                    0.60      O |m| 0.00 to 0.10 Mn +3.46 Ag +0.00,+0.50
↑ z2 yz x2-y2 xy, ↓ none  0.0000                    0.60      O |m| 0.00 to 0.10 Mn +3.46 Ag +0.00,+0.50
↑ z2 xz x2-y2 xy, ↓ none  0.0000                    0.60      O |m| 0.00 to 0.10 Mn +3.45 Ag +0.00,+0.50
↑ z2 xz yz x2-y2, ↓ none  0.0000                    0.60      O |m| 0.00 to 0.10 Mn +3.46 Ag +0.00,+0.50
↑ xz yz xy, ↓ yz          1.4752                    0.62      O |m| 0.00 to 0.10 Mn +1.70 Ag +0.00,+0.50
↑ xz xy, ↓ xz xy          1.9068                    0.69      Mn -0.01 Ag +0.00,+0.50
↑ yz xy, ↓ yz xy          1.9254                    0.67      O |m| 0.00 to 0.10 Mn +0.01 Ag +0.00,+0.50
↑ xz yz xy, ↓ xy          2.8897                    0.65      Mn +1.78 Ag +0.00,+0.50

Occupation-matrix control in r²SCAN+U, polymorph F1, Ag with 10 electrons on one of the cell's two Ag ions, over which the whole cell's energy is shared, while the others start as they last ended: 1 of 1 starts converged (the shell has 1 high-spin filling), and the lowest 1 are listed
start                                     above lowest (eV an ion)  gap (eV)  moments (μB)
↑ z2 xz yz x2-y2 xy, ↓ z2 xz yz x2-y2 xy  0.0000                    0.60      O |m| 0.00 to 0.10 Mn +3.45 Ag +0.00,+0.50

Occupation-matrix control in r²SCAN+U, polymorph F1, Ag with 9 electrons on one of the cell's two Ag ions, over which the whole cell's energy is shared, while the others start as they last ended: 5 of 5 starts converged, and the lowest 5 end within 1 meV an ion of each other
above lowest (eV an ion)  gap (eV)  moments (μB)
0.0000                    0.60      O |m| 0.00 to 0.10 Mn +3.46 Ag +0.00,+0.50

U-ramping in r²SCAN+U, polymorph F1
share of U  E (eV)        gap (eV)
0           -32957.19289  0.326
0.1         -32957.06453  0.522
0.2         -32956.83445  0.537
0.4         -32956.39074  0.58
0.6         -32955.96673  0.62
0.8         -32955.56075  0.654
1           -32955.17184  0.683

The routes to the ground state at that U, polymorph F1. Each is named for its start, which the run is free to leave. The fillings tried have the nominal charge's count of electrons, or one within an electron of it. Where none of them beat the state that the search began with, an element's lowest filling is that state's
route                          E (eV)        gap (eV)  moments (μB)
lowest of all                  -32955.17184  0.684     O |m| 0.00 to 0.11 Mn +3.45 Ag -0.00,-0.50
each element's lowest filling  -32955.116    0.602     O |m| 0.00 to 0.10 Mn +3.45 Ag +0.00,+0.50
Our code's search              -32955.17184  0.684     O |m| 0.00 to 0.11 Mn +3.45 Ag -0.00,-0.50
U-ramping                      -32955.17184  0.683     O |m| 0.00 to 0.11 Mn +3.45 Ag -0.00,-0.50

The state that goes on, after relaxation of the cell and atoms in r²SCAN+U+D4, polymorph F1
state      atoms  volume (Å³ an atom)  space group  E (eV)        gap (eV)  moments (μB)
filling 1  36     10.405               P1           -32957.53305  0.678     O |m| 0.00 to 0.10 Mn +3.55 Ag +0.00,+0.50

The primitive cell to which the supercells and wavevectors below refer, and its spins, polymorph F1
a =   6.7771   0.0168  -0.0082  (Å; length 6.777)
b =   0.2109   7.1773   0.0199  (Å; length 7.180)
c =   1.0721   3.1467   7.7088  (Å; length 8.395)
element  fractional position   moment (μB)
Mn       0.9799 0.0488 0.0154  +3.55
Ag       0.9978 0.5397 0.9997  +0.50

Collinear spin orders in r²SCAN+U, polymorph F1: the lowest 14 of 22, each against parallel spins in its own supercell (rows of the matrix on the primitive cell)
supercell    spins  above parallel (meV a primitive cell)  gap (eV)
100/010/001  ud     -45.529                                0.72
200/010/001  uddu   -45.179                                0.73
100/010/002  uudd   -45.102                                0.74
101/010/002  uudd   -44.778                                0.73
100/020/001  uddu   -34.157                                0.76
110/020/001  uddu   -33.933                                0.77
100/011/002  uudd   -33.814                                0.76
101/011/002  uudd   -33.614                                0.77
101/010/002  uuud   -22.907                                0.71
100/010/002  uuud   -22.839                                0.70
101/011/002  uuud   -22.830                                0.73
100/011/002  uuud   -22.736                                0.71
100/011/002  uudu   -22.427                                0.69
101/011/002  uudu   -22.152                                0.69

The order that is called the lowest from here on, polymorph F1
ud in 100/010/001

Heisenberg fit, E = −Σ J s·s′ over pairs of unit spins within 8.25 Å, polymorph F1: 22 orders, rms energy 27.662 meV, rms miss of an order that is left out 0.299 meV
pair   distance (Å)  pairs a cell  J (meV)         error (meV)
Ag–Ag  6.78–6.78     1             -0.097          0.079
Ag–Ag  7.18–7.18     1             -0.072          0.075
Ag–Mn  3.48–3.48     1             -16.919         0.064
Ag–Mn  3.71–3.71     1             -5.725          0.064
Ag–Mn  7.42–7.42     1             0.009           0.099
Ag–Mn  7.67–7.67     1             0.005           0.057
Ag–Mn  7.71–7.71     1             not determined
Ag–Mn  7.73–7.74     1             not determined
Ag–Mn  7.81–7.81     1             not determined
Ag–Mn  7.87–7.87     1             0.002           0.054
Mn–Mn  6.78–6.78     1             0.241           0.079
Mn–Mn  7.18–7.18     1             -0.009          0.075

Our DFT code, HSE06, polymorph F1, the lowest order, run in supercell 200/010/001
Crystal: 72 atoms, lattice volume = 749.149 Å³
Magnetization: 6.0000 μB (218.0000 up, 212.0000 down)
Absolute magnetization: 10.5032 μB (∫|ρ↑−ρ↓|, with the PAW one-centre terms)
E sigma→0 (E₀):  -65789.940911 eV

Our DFT code, HSE06, polymorph F1, a rival (uddu in 200/010/001), run in supercell 200/010/001
Crystal: 72 atoms, lattice volume = 749.149 Å³
Magnetization: 0.0000 μB (215.0000 up, 215.0000 down)
Absolute magnetization: 10.5019 μB (∫|ρ↑−ρ↓|, with the PAW one-centre terms)
E sigma→0 (E₀):  -65789.940863 eV




The lowest order after its own relaxation in r²SCAN+U+D4, polymorph F1
state         atoms  volume (Å³ an atom)  space group  E (eV)       gap (eV)  moments (μB)
lowest order  36     10.392               P1           -32957.5835  0.689     O |m| 0.00 to 0.13 Mn +3.52 Ag -0.00,-0.49


Our DFT code, the lowest of the runs with spin–orbit coupling, polymorph F1. Fully relativistic potentials give this energy a zero of its own.
  R²SCAN+U gives a shell that isn't half full too little orbital moment, in an f shell by several times, so its orbital and total
  moments here are unreliable
Magnetization: |M| = 3.0060 μB,  M = (-1.7619, +1.6782, +1.7650) μB
E sigma→0 (E₀):  -32938.033699 eV
--- Hubbard shell moments (per corrected site; Tr N in electrons; μ in μ_B) ---
  shell 0 (Mn): Tr N=4.8992  μ_S=(-2.3956, +2.2768, +2.3980)  μ_L=(+0.0121, -0.0115, -0.0126)  μ=(-2.3836, +2.2654, +2.3855)
  shell 1 (Ag): Tr N=9.9586  μ_S=(+0.0010, -0.0010, -0.0011)  μ_L=(+0.0003, -0.0004, -0.0004)  μ=(+0.0014, -0.0014, -0.0015)
  shell 2 (Ag): Tr N=9.4651  μ_S=(+0.2861, -0.2695, -0.2839)  μ_L=(+0.0638, -0.0198, -0.0216)  μ=(+0.3500, -0.2892, -0.3055)



Our DFT code, high-frequency dielectric tensor by linear response in HSE06, polymorph F1, and the hybrid's share of exact exchange
  2.883    0.003    0.105
  0.003    2.986    0.063
  0.105    0.063    3.109
3 / trace = 3 / 8.978 = 0.334
Our DFT code warned that the k-mesh looks too coarse for this response.

On the structure relaxed in r2SCAN+EpsX+D4, polymorph F1 (36 atoms, P1, 10.093 Å³ an atom). The gaps are between the points of a coarse k-mesh, and so are upper limits
method and order                E (eV)        gap (eV)  net moment (μB)  moments (μB)
r2SCAN+EpsX+D4, lowest order    -32947.45339  3.981     3.0              Mn +3.34 Ag -0.00,-0.62
r2SCAN+EpsX+D4, parallel spins  -32947.41294  3.894     5.0              Mn +3.35 Ag +0.00,+0.63
HSE06+D4, lowest order          -32899.88806  1.999     3.0              Mn +3.27 Ag -0.00,-0.55

The lowest order's own cell after that relaxation, and its moments over 0.3 μB, polymorph F1
a =   6.7152   0.0189  -0.0012  (Å; length 6.715)
b =   0.2114   7.0941   0.0147  (Å; length 7.097)
c =   1.0712   3.1049   7.6345  (Å; length 8.311)
element  fractional position   moment (μB)
Mn       0.9778 0.0500 0.0172  +3.34
Ag       0.9980 0.5404 0.9999  -0.62

Starting structure, polymorph S11, as r²SCAN+rVV10 relaxed it
atoms  volume (Å³ an atom)
36     10.487

Our DFT code, linear response in r²SCAN+U, polymorph S11, in a first state, with U in = Ag 4.0 eV, Mn 4.0 eV, cell repeated 2×1×1
Crystal: 72 atoms, lattice volume = 755.082 Å³
Mn (atom 33 and its equivalents): n₀ = 4.8600, χ₀ = -0.3144 eV⁻¹, χ = -0.1124 eV⁻¹, U = 5.710 eV
Ag (atom 34 and its equivalents): n₀ = 9.9270, χ₀ = -0.0156 eV⁻¹, χ = -0.0140 eV⁻¹, U = 7.491 eV
Ag (atom 35 and its equivalents): n₀ = 9.9557, χ₀ = -0.0092 eV⁻¹, χ = -0.0084 eV⁻¹, U = 9.794 eV

Mean energy of the shell's filled levels (eV), polymorph S11, and the U at which r²SCAN+U meets HSE06: U in + (HSE06 − at U in) / (at U in + 1 − at U in)
element  measured from                      HSE06  at U in  at U in + 1  U (eV)
Ag       the mean of the filled O p levels  2.971  1.37     0.903        0.57

Our DFT code, linear response in r²SCAN+U, polymorph S11, in the lowest state of an earlier search, with U in = Ag 0.57 eV, Mn 5.71 eV, cell repeated 2×1×1
Crystal: 72 atoms, lattice volume = 755.082 Å³
Mn (atom 33 and its equivalents): n₀ = 4.8303, χ₀ = -0.2897 eV⁻¹, χ = -0.1067 eV⁻¹, U = 5.896 eV
Ag (atom 34 and its equivalents): n₀ = 9.8968, χ₀ = -0.0283 eV⁻¹, χ = -0.0240 eV⁻¹, U = 6.345 eV
Ag (atom 35 and its equivalents): n₀ = 9.9324, χ₀ = -0.0246 eV⁻¹, χ = -0.0207 eV⁻¹, U = 7.190 eV

Our DFT code, linear response in r²SCAN+U, polymorph S11, in the lowest state of an earlier search, with U in = Ag 6.77 eV, Mn 5.9 eV, cell repeated 2×1×1
Crystal: 72 atoms, lattice volume = 755.082 Å³
Mn (atom 33 and its equivalents): n₀ = 4.8245, χ₀ = -0.2825 eV⁻¹, χ = -0.1063 eV⁻¹, U = 5.869 eV
Ag (atom 34 and its equivalents): n₀ = 9.9426, χ₀ = -0.0105 eV⁻¹, χ = -0.0097 eV⁻¹, U = 8.519 eV
Ag (atom 35 and its equivalents): n₀ = 9.9648, χ₀ = -0.0062 eV⁻¹, χ = -0.0057 eV⁻¹, U = 11.390 eV

Mean energy of the shell's filled levels (eV), polymorph S11, and the U at which r²SCAN+U meets HSE06: U in + (HSE06 − at U in) / (at U in + 1 − at U in)
element  measured from                      HSE06  at U in  at U in + 1  U (eV)
Ag       the mean of the filled O p levels  2.971  0.075    -0.4         0.67

Our DFT code, linear response in r²SCAN+U, polymorph S11, in the lowest state of the search below, with U in = Ag 0.67 eV, Mn 5.87 eV, cell repeated 2×1×1
Crystal: 72 atoms, lattice volume = 755.082 Å³
Mn (atom 33 and its equivalents): n₀ = 4.8279, χ₀ = -0.2868 eV⁻¹, χ = -0.1061 eV⁻¹, U = 5.911 eV
Ag (atom 34 and its equivalents): n₀ = 9.8978, χ₀ = -0.0279 eV⁻¹, χ = -0.0237 eV⁻¹, U = 6.376 eV
Ag (atom 35 and its equivalents): n₀ = 9.9329, χ₀ = -0.0244 eV⁻¹, χ = -0.0206 eV⁻¹, U = 7.216 eV

U by element, polymorph S11. The U used comes from the state before the last search, as the mean over that element's sites, and the last column is how far it moves when recalculated in that search's lowest state
element  U used (eV)  from              change (eV)
Ag       0.67         matched to HSE06  6.13
Mn       5.87         linear response   0.04
Ag's change is to a value by linear response, so it mixes two definitions of U

Occupation-matrix control in r²SCAN+U, polymorph S11, Mn with 5 electrons: 5 of 5 starts converged, and the lowest 5 end within 1 meV an ion of each other
above lowest (eV an ion)  gap (eV)  moments (μB)
0.0000                    1.12      Mn +2.83 Ag -0.00,-0.01

Occupation-matrix control in r²SCAN+U, polymorph S11, Ag with 10 electrons: 1 of 1 starts converged (the shell has 1 high-spin filling), and the lowest 1 are listed
start                                     above lowest (eV an ion)  gap (eV)  moments (μB)
↑ z2 xz yz x2-y2 xy, ↓ z2 xz yz x2-y2 xy  0.0000                    1.12      Mn +2.83 Ag -0.00,-0.01

U-ramping in r²SCAN+U, polymorph S11
share of U  E (eV)        gap (eV)
0           -32957.44456  1.763
0.1         -32957.04523  1.719
0.2         -32956.65087  1.674
0.4         -32955.87814  1.569
0.6         -32955.12887  1.447
0.8         -32954.40649  1.305
1           -32953.71583  1.131

The routes to the ground state at that U, polymorph S11. Each is named for its start, which the run is free to leave. The fillings tried have the nominal charge's count of electrons, or one within an electron of it. Where none of them beat the state that the search began with, an element's lowest filling is that state's
route                          E (eV)        gap (eV)  moments (μB)
lowest of all                  -32953.71583  1.129     Mn +2.83 Ag -0.00,-0.01
each element's lowest filling  -32953.71582  1.125     Mn +2.83 Ag -0.00,-0.01
Our code's search              -32953.71583  1.129     Mn +2.83 Ag -0.00,-0.01
U-ramping                      -32953.71583  1.131     Mn +2.83 Ag -0.00,-0.01

The state that goes on, after relaxation of the cell and atoms in r²SCAN+U+D4, polymorph S11
state      atoms  volume (Å³ an atom)  space group  E (eV)        gap (eV)  moments (μB)
filling 1  36     10.706               P1           -32956.42994  0.382     O |m| 0.00 to 0.15 Mn +3.45 Ag -0.01,-0.41

The primitive cell to which the supercells and wavevectors below refer, and its spins, polymorph S11
a =   6.4077  -0.0314   0.0341  (Å; length 6.408)
b =   0.9735   7.6876  -0.1358  (Å; length 7.750)
c =   1.5759   2.7286   7.7778  (Å; length 8.392)
element  fractional position   moment (μB)
Mn       0.9701 0.0292 0.0054  +3.45
Ag       0.0443 0.4555 0.9573  -0.41

Collinear spin orders in r²SCAN+U, polymorph S11: the lowest 14 of 29, each against parallel spins in its own supercell (rows of the matrix on the primitive cell)
supercell    spins  above parallel (meV a primitive cell)  gap (eV)
100/010/001  ud     -16.868                                0.39
100/010/002  uddu   -16.775                                0.42
100/020/001  uddu   -16.434                                0.42
100/011/002  uddu   -16.166                                0.40
200/010/001  uddu   -12.744                                0.41
101/010/002  uddu   -12.666                                0.43
110/020/001  uddu   -12.142                                0.43
101/011/002  uddu   -12.060                                0.41
100/010/002  uuud   -8.517                                 0.41
100/020/001  uuud   -8.466                                 0.38
100/010/002  uudu   -8.433                                 0.39
100/011/002  uudu   -8.392                                 0.38
100/020/001  uudu   -8.390                                 0.39
100/011/002  uuud   -8.330                                 0.39

The order that is called the lowest from here on, polymorph S11
ud in 100/010/001

Heisenberg fit, E = −Σ J s·s′ over pairs of unit spins within 8.5 Å, polymorph S11: 29 orders, rms energy 9.425 meV, rms miss of an order that is left out 0.108 meV
pair   distance (Å)  pairs a cell  J (meV)         error (meV)
Ag–Ag  6.41–6.41     1             1.030           0.014
Ag–Ag  7.75–7.75     1             0.005           0.014
Ag–Ag  8.39–8.39     1             -0.002          0.014
Ag–Mn  3.28–3.28     1             -7.124          0.014
Ag–Mn  4.56–4.56     1             -0.272          0.014
Ag–Mn  6.45–6.45     1             -0.929          0.100
Ag–Mn  7.75–7.75     1             0.016           0.073
Ag–Mn  7.83–7.83     1             -0.029          0.014
Ag–Mn  7.87–7.87     1             not determined
Ag–Mn  7.97–7.97     1             not determined
Ag–Mn  8.25–8.25     1             -0.057          0.014
Mn–Mn  6.41–6.41     1             0.060           0.014
Mn–Mn  7.75–7.75     1             0.003           0.014
Mn–Mn  8.39–8.39     1             0.002           0.014

Our DFT code, HSE06, polymorph S11, the lowest order, run in supercell 100/010/002
Crystal: 72 atoms, lattice volume = 770.851 Å³
Magnetization: 6.0000 μB (218.0000 up, 212.0000 down)
Absolute magnetization: 10.4086 μB (∫|ρ↑−ρ↓|, with the PAW one-centre terms)
E sigma→0 (E₀):  -65788.113712 eV

Our DFT code, HSE06, polymorph S11, a rival (uddu in 100/010/002), run in supercell 100/010/002
Crystal: 72 atoms, lattice volume = 770.851 Å³
Magnetization: 0.0000 μB (215.0000 up, 215.0000 down)
Absolute magnetization: 10.4061 μB (∫|ρ↑−ρ↓|, with the PAW one-centre terms)
E sigma→0 (E₀):  -65788.113802 eV

That rival above the lowest order, polymorph S11. It is the closest among the orders that fit one supercell with the lowest, kept their moments before the hybrid and differ from it in the fitted pairs' alignments. The hybrid's difference is rounded to a hundredth of a meV
functional  meV a primitive cell
r²SCAN+U    0.094
HSE06       -0.050

Classical Monte Carlo on the fitted couplings, without anisotropy, polymorph S11. Those that aren't determined keep the damped fit's own values. The order parameter m is the root of the spins' share in their strongest wavevector, and the other columns are the largest cell's. χ is from the net moment's mean square with nothing subtracted, so in a cell with a net moment it grows with the cell
T (K)  m, 432 spins  m, 1280 spins  m, 4032 spins  C (k_B a spin)  χ (μB/T a spin)  net moment / saturation  wavevector
2.36   0.869         0.879          0.871          1.08            662              0.682                    0 0 0
3.13   0.814         0.828          0.826          1.21            447              0.646                    0 0 0
4.16   0.758         0.769          0.759          1.12            282              0.592                    0 0 0
5.14   0.643         0.689          0.645          1.19            165              0.502                    0 0 0
6.83   0.507         0.485          0.512          1.23            77.5             0.396                    0 0 0
9.06   0.318         0.240          0.167          1.25            1.37             0.057                    0 0 0.083
11.2   0.269         0.183          0.116          1.03            0.663            0.044                    0 0 0.083
14.9   0.228         0.144          0.088          0.87            0.272            0.032                    0 0.083 0.917

Peaks in that Monte Carlo, polymorph S11
spins  peak of m's variance (K)  maximum of smoothed C (K)  its height (k_B a spin)
432    7.09                      6.83                       1.24
1280   7.21                      6.36                       1.27
4032   7.83                      7.87                       1.45
peak of m's variance for 8 sets of couplings drawn from the fit's errors, each cooled through half as many temperatures, 432 spins (K): 5.48, 5.66, 7.04, 6.85, 5.71, 7.05, 6.91, 5.93
their standard deviation (K): 0.69
m at the lowest temperature (0.817 K), from the smallest cell to the largest: 0.956, 0.958, 0.956
the largest cell's strongest wavevector at the 34 temperatures below the peak: 0 0 0 at 34
its highest m there: 0.956

The lowest order after its own relaxation in r²SCAN+U+D4, polymorph S11
state         atoms  volume (Å³ an atom)  space group  E (eV)        gap (eV)  moments (μB)
lowest order  36     10.706               P1           -32956.42994  0.382     O |m| 0.00 to 0.15 Mn +3.45 Ag -0.01,-0.41


Our DFT code, the lowest of the runs with spin–orbit coupling, polymorph S11. Fully relativistic potentials give this energy a zero of its own.
  R²SCAN+U gives a shell that isn't half full too little orbital moment, in an f shell by several times, so its orbital and total
  moments here are unreliable
Magnetization: |M| = 3.0043 μB,  M = (+1.6277, -2.4398, +0.6511) μB
E sigma→0 (E₀):  -32936.920285 eV
--- Hubbard shell moments (per corrected site; Tr N in electrons; μ in μ_B) ---
  shell 0 (Mn): Tr N=4.8816  μ_S=(+2.1772, -3.2725, +0.8691)  μ_L=(-0.0130, +0.0199, -0.0058)  μ=(+2.1642, -3.2526, +0.8633)
  shell 1 (Ag): Tr N=9.9026  μ_S=(-0.0038, +0.0062, -0.0014)  μ_L=(-0.0012, +0.0021, +0.0003)  μ=(-0.0051, +0.0083, -0.0012)
  shell 2 (Ag): Tr N=9.5215  μ_S=(-0.2216, +0.3381, -0.0873)  μ_L=(-0.0454, +0.0673, +0.0113)  μ=(-0.2671, +0.4054, -0.0760)



Our DFT code, high-frequency dielectric tensor by linear response in HSE06, polymorph S11, and the hybrid's share of exact exchange
  3.187    0.233    0.160
  0.233    2.880   -0.200
  0.160   -0.200    2.954
3 / trace = 3 / 9.021 = 0.333
Our DFT code warned that the k-mesh looks too coarse for this response.

On the structure relaxed in r2SCAN+EpsX+D4, polymorph S11 (36 atoms, P1, 10.489 Å³ an atom). The gaps are between the points of a coarse k-mesh, and so are upper limits
method and order                E (eV)        gap (eV)  net moment (μB)  moments (μB)
r2SCAN+EpsX+D4, lowest order    -32946.34819  3.508     3.0              O |m| 0.00 to 0.10 Mn +3.27 Ag -0.00,-0.54
r2SCAN+EpsX+D4, parallel spins  -32946.35571  3.537     5.0              O |m| 0.00 to 0.17 Mn +3.27 Ag +0.00,+0.54
HSE06+D4, lowest order          -32898.87242  1.408     3.0              Mn +3.19 Ag -0.00,-0.48

The lowest order's own cell after that relaxation, and its moments over 0.3 μB, polymorph S11
a =   6.3867  -0.0458  -0.0118  (Å; length 6.387)
b =   0.9531   7.5795  -0.0630  (Å; length 7.639)
c =   1.5091   2.7679   7.7682  (Å; length 8.383)
element  fractional position   moment (μB)
Mn       0.9692 0.0338 0.0065  +3.27
Ag       0.0428 0.4582 0.9564  -0.54

Starting structure, polymorph S2, as r²SCAN+rVV10 relaxed it
atoms  volume (Å³ an atom)
36     9.852

Our DFT code, linear response in r²SCAN+U, polymorph S2, in a first state, with U in = Ag 4.0 eV, Mn 4.0 eV, cell repeated 2×1×1
Crystal: 72 atoms, lattice volume = 709.366 Å³
Mn (atom 33 and its equivalents): n₀ = 4.9510, χ₀ = -0.2951 eV⁻¹, χ = -0.1042 eV⁻¹, U = 6.204 eV
Ag (atom 34 and its equivalents): n₀ = 9.9744, χ₀ = -0.0049 eV⁻¹, χ = -0.0046 eV⁻¹, U = 11.510 eV
Ag (atom 35 and its equivalents): n₀ = 9.9750, χ₀ = -0.0046 eV⁻¹, χ = -0.0043 eV⁻¹, U = 13.020 eV

Mean energy of the shell's filled levels (eV), polymorph S2, and the U at which r²SCAN+U meets HSE06: U in + (HSE06 − at U in) / (at U in + 1 − at U in)
element  measured from                      HSE06  at U in  at U in + 1  U (eV)
Ag       the mean of the filled O p levels  3.542  1.911    1.43         0.61

Our DFT code, linear response in r²SCAN+U, polymorph S2, in the lowest state of an earlier search, with U in = Ag 0.61 eV, Mn 6.2 eV, cell repeated 2×1×1
Crystal: 72 atoms, lattice volume = 709.366 Å³
Mn (atom 33 and its equivalents): n₀ = 4.9384, χ₀ = -0.2424 eV⁻¹, χ = -0.0938 eV⁻¹, U = 6.502 eV
Ag (atom 34 and its equivalents): n₀ = 9.9535, χ₀ = -0.0429 eV⁻¹, χ = -0.0311 eV⁻¹, U = 8.677 eV
Ag (atom 35 and its equivalents): n₀ = 9.9581, χ₀ = -0.0305 eV⁻¹, χ = -0.0242 eV⁻¹, U = 8.537 eV

Our DFT code, linear response in r²SCAN+U, polymorph S2, in the lowest state of the search below, with U in = Ag 8.61 eV, Mn 6.5 eV, cell repeated 2×1×1
Crystal: 72 atoms, lattice volume = 709.366 Å³
Mn (atom 33 and its equivalents): n₀ = 4.9334, χ₀ = -0.2278 eV⁻¹, χ = -0.0926 eV⁻¹, U = 6.413 eV
Ag (atom 34 and its equivalents): n₀ = 9.9816, χ₀ = -0.0025 eV⁻¹, χ = -0.0024 eV⁻¹, U = 14.542 eV
Ag (atom 35 and its equivalents): n₀ = 9.9819, χ₀ = -0.0024 eV⁻¹, χ = -0.0023 eV⁻¹, U = 17.339 eV



Occupation-matrix control in r²SCAN+U, polymorph S2, Mn with 5 electrons: 5 of 5 starts converged (the shell has 1 high-spin filling), and the lowest 5 are listed
start                        above lowest (eV an ion)  gap (eV)  moments (μB)
↑ z2 xz yz x2-y2 xy, ↓ none  0.0000                    1.16      O |m| 0.00 to 0.17 Mn +3.17 Ag -0.00,-0.00
↑ xz yz x2-y2 xy, ↓ yz       0.0000                    1.17      O |m| 0.00 to 0.17 Mn +3.17 Ag -0.00,-0.00
↑ xz yz x2-y2 xy, ↓ xz       0.0000                    1.16      O |m| 0.00 to 0.17 Mn +3.17 Ag -0.00,-0.00
↑ xz yz xy, ↓ yz xy          0.0000                    1.17      O |m| 0.00 to 0.17 Mn +3.17 Ag -0.00,-0.00
↑ xz yz xy, ↓ xz yz          1.5574                    1.97      O |m| 0.00 to 0.12 Mn +1.26 Ag -0.00,-0.00
